# Tests for magnetic moments: Sr5Ge2Cl2

The nominal charges in Sr5Ge2Cl2 are Sr +2, Ge -4 and Cl -1.

Our DFT code, spin-polarised r²SCAN, polymorph S10, seeded moments: parallel (some lines and columns)
Crystal: 18 atoms, lattice volume = 563.084 Å³
Starting moments: Σ|m| = 18 μB on 18 of 18 sites
SCF iter   1: F=-56885.155653 eV  dr2=2.95e2  M=5.248 μB ∫|m|=5.275 μB
SCF iter   2: F=-57077.810277 eV  dr2=7.06e1  M=0.000 μB ∫|m|=1.206 μB
SCF iter  10: F=-57121.314182 eV  dr2=1.89e-3  M=0.000 μB ∫|m|=0.038 μB
SCF iter  19: F=-57121.314810 eV  dr2=1.13e-9  M=0.000 μB ∫|m|=0.000 μB
SCF converged after 19 iterations
Magnetization: 0.0000 μB (92.0000 up, 92.0000 down)
Absolute magnetization: 0.0001 μB (∫|ρ↑−ρ↓|, with the PAW one-centre terms)
E sigma→0 (E₀):  -57121.314810 eV

Our DFT code, spin-polarised r²SCAN, polymorph S10, seeded moments: opposed 1 (some lines and columns)
Crystal: 18 atoms, lattice volume = 563.084 Å³
Starting moments: Σ|m| = 18 μB on 18 of 18 sites
SCF iter   1: F=-56897.701087 eV  dr2=2.81e2  M=-1.413 μB ∫|m|=5.238 μB
SCF iter   2: F=-57075.414865 eV  dr2=7.31e1  M=0.000 μB ∫|m|=2.318 μB
SCF iter  11: F=-57121.314350 eV  dr2=7.50e-4  M=0.000 μB ∫|m|=0.085 μB
SCF iter  21: F=-57121.314810 eV  dr2=1.23e-10  M=0.000 μB ∫|m|=0.000 μB
SCF converged after 21 iterations
Magnetization: 0.0000 μB (92.0000 up, 92.0000 down)
Absolute magnetization: 0.0002 μB (∫|ρ↑−ρ↓|, with the PAW one-centre terms)
E sigma→0 (E₀):  -57121.314810 eV

Our DFT code, spin-polarised r²SCAN, polymorph S10, seeded moments: opposed 2 (some lines and columns)
Crystal: 18 atoms, lattice volume = 563.084 Å³
Starting moments: Σ|m| = 18 μB on 18 of 18 sites
SCF iter   1: F=-56885.654428 eV  dr2=2.94e2  M=-1.185 μB ∫|m|=4.636 μB
SCF iter   2: F=-57079.338918 eV  dr2=6.81e1  M=0.000 μB ∫|m|=1.663 μB
SCF iter  12: F=-57121.314763 eV  dr2=1.04e-4  M=0.000 μB ∫|m|=0.022 μB
SCF iter  22: F=-57121.314810 eV  dr2=4.75e-11  M=0.000 μB ∫|m|=0.000 μB
SCF converged after 22 iterations
Magnetization: 0.0000 μB (92.0000 up, 92.0000 down)
Absolute magnetization: 0.0001 μB (∫|ρ↑−ρ↓|, with the PAW one-centre terms)
E sigma→0 (E₀):  -57121.314810 eV

Our DFT code, spin-polarised r²SCAN, polymorph S11, seeded moments: parallel (some lines and columns)
Crystal: 54 atoms, lattice volume = 1686.860 Å³
Starting moments: Σ|m| = 54 μB on 54 of 54 sites
SCF iter   1: F=-170596.752849 eV  dr2=9.49e2  M=17.039 μB ∫|m|=17.091 μB
SCF iter   2: F=-171232.744325 eV  dr2=2.13e2  M=0.000 μB ∫|m|=3.602 μB
SCF iter  11: F=-171363.720479 eV  dr2=3.21e-3  M=0.000 μB ∫|m|=0.073 μB
SCF iter  20: F=-171363.721632 eV  dr2=2.74e-9  M=0.000 μB ∫|m|=0.000 μB
SCF converged after 20 iterations
Magnetization: 0.0000 μB (276.0000 up, 276.0000 down)
Absolute magnetization: 0.0002 μB (∫|ρ↑−ρ↓|, with the PAW one-centre terms)
E sigma→0 (E₀):  -171363.721632 eV

Our DFT code, spin-polarised r²SCAN, polymorph S11, seeded moments: opposed 1 (some lines and columns)
Crystal: 54 atoms, lattice volume = 1686.860 Å³
Starting moments: Σ|m| = 54 μB on 54 of 54 sites
SCF iter   1: F=-170617.789720 eV  dr2=9.26e2  M=-0.940 μB ∫|m|=15.299 μB
SCF iter   2: F=-171228.279012 eV  dr2=2.17e2  M=0.000 μB ∫|m|=5.777 μB
SCF iter  12: F=-171363.720798 eV  dr2=8.52e-4  M=0.000 μB ∫|m|=0.114 μB
SCF iter  23: F=-171363.721632 eV  dr2=1.49e-10  M=0.000 μB ∫|m|=0.000 μB
SCF converged after 23 iterations
Magnetization: 0.0000 μB (276.0000 up, 276.0000 down)
Absolute magnetization: 0.0004 μB (∫|ρ↑−ρ↓|, with the PAW one-centre terms)
E sigma→0 (E₀):  -171363.721632 eV

Our DFT code, spin-polarised r²SCAN, polymorph S11, seeded moments: opposed 2 (some lines and columns)
Crystal: 54 atoms, lattice volume = 1686.860 Å³
Starting moments: Σ|m| = 54 μB on 54 of 54 sites
SCF iter   1: F=-170600.062436 eV  dr2=9.45e2  M=2.954 μB ∫|m|=14.403 μB
SCF iter   2: F=-171230.499317 eV  dr2=2.15e2  M=0.000 μB ∫|m|=5.058 μB
SCF iter  12: F=-171363.720821 eV  dr2=8.22e-4  M=0.000 μB ∫|m|=0.113 μB
SCF iter  23: F=-171363.721632 eV  dr2=1.92e-10  M=0.000 μB ∫|m|=0.000 μB
SCF converged after 23 iterations
Magnetization: 0.0000 μB (276.0000 up, 276.0000 down)
Absolute magnetization: 0.0004 μB (∫|ρ↑−ρ↓|, with the PAW one-centre terms)
E sigma→0 (E₀):  -171363.721632 eV

Our DFT code, spin-polarised r²SCAN, polymorph S16, seeded moments: parallel (some lines and columns)
Crystal: 36 atoms, lattice volume = 1108.928 Å³
Starting moments: Σ|m| = 36 μB on 36 of 36 sites
SCF iter   1: F=-113793.905558 eV  dr2=5.63e2  M=11.330 μB ∫|m|=11.367 μB
SCF iter   2: F=-114156.366537 eV  dr2=1.39e2  M=0.000 μB ∫|m|=2.436 μB
SCF iter  11: F=-114242.532528 eV  dr2=1.39e-3  M=0.000 μB ∫|m|=0.053 μB
SCF iter  20: F=-114242.533217 eV  dr2=8.83e-10  M=0.000 μB ∫|m|=0.000 μB
SCF converged after 20 iterations
Magnetization: 0.0000 μB (184.0000 up, 184.0000 down)
Absolute magnetization: 0.0002 μB (∫|ρ↑−ρ↓|, with the PAW one-centre terms)
E sigma→0 (E₀):  -114242.533217 eV

Our DFT code, spin-polarised r²SCAN, polymorph S16, seeded moments: opposed 1 (some lines and columns)
Crystal: 36 atoms, lattice volume = 1108.928 Å³
Starting moments: Σ|m| = 36 μB on 36 of 36 sites
SCF iter   1: F=-113791.970161 eV  dr2=5.65e2  M=0.206 μB ∫|m|=9.538 μB
SCF iter   2: F=-114153.194079 eV  dr2=1.43e2  M=0.000 μB ∫|m|=3.656 μB
SCF iter  12: F=-114242.532960 eV  dr2=3.98e-4  M=0.000 μB ∫|m|=0.089 μB
SCF iter  22: F=-114242.533217 eV  dr2=2.14e-10  M=0.000 μB ∫|m|=0.000 μB
SCF converged after 22 iterations
Magnetization: 0.0000 μB (184.0000 up, 184.0000 down)
Absolute magnetization: 0.0003 μB (∫|ρ↑−ρ↓|, with the PAW one-centre terms)
E sigma→0 (E₀):  -114242.533217 eV

Our DFT code, spin-polarised r²SCAN, polymorph S16, seeded moments: opposed 2 (some lines and columns)
Crystal: 36 atoms, lattice volume = 1108.928 Å³
Starting moments: Σ|m| = 36 μB on 36 of 36 sites
SCF iter   1: F=-113800.378307 eV  dr2=5.56e2  M=-0.574 μB ∫|m|=9.780 μB
SCF iter   2: F=-114152.736254 eV  dr2=1.44e2  M=-0.000 μB ∫|m|=3.405 μB
SCF iter  12: F=-114242.532978 eV  dr2=3.99e-4  M=0.000 μB ∫|m|=0.079 μB
SCF iter  22: F=-114242.533217 eV  dr2=1.38e-10  M=0.000 μB ∫|m|=0.000 μB
SCF converged after 22 iterations
Magnetization: 0.0000 μB (184.0000 up, 184.0000 down)
Absolute magnetization: 0.0003 μB (∫|ρ↑−ρ↓|, with the PAW one-centre terms)
E sigma→0 (E₀):  -114242.533217 eV

Our DFT code, spin-polarised r²SCAN, polymorph S17, seeded moments: parallel (some lines and columns)
Crystal: 54 atoms, lattice volume = 1673.475 Å³
Starting moments: Σ|m| = 54 μB on 54 of 54 sites
SCF iter   1: F=-170711.997530 eV  dr2=8.21e2  M=15.172 μB ∫|m|=15.250 μB
SCF iter   2: F=-171231.733699 eV  dr2=2.13e2  M=0.006 μB ∫|m|=3.551 μB
SCF iter  11: F=-171363.935026 eV  dr2=6.48e-3  M=0.000 μB ∫|m|=0.066 μB
SCF iter  20: F=-171363.935749 eV  dr2=1.40e-9  M=0.000 μB ∫|m|=0.000 μB
SCF converged after 20 iterations
Magnetization: 0.0000 μB (276.0000 up, 276.0000 down)
Absolute magnetization: 0.0002 μB (∫|ρ↑−ρ↓|, with the PAW one-centre terms)
E sigma→0 (E₀):  -171363.935749 eV

Our DFT code, spin-polarised r²SCAN, polymorph S17, seeded moments: opposed 1 (some lines and columns)
Crystal: 54 atoms, lattice volume = 1673.475 Å³
Starting moments: Σ|m| = 54 μB on 54 of 54 sites
SCF iter   1: F=-170714.125080 eV  dr2=8.19e2  M=-3.503 μB ∫|m|=13.384 μB
SCF iter   2: F=-171233.294054 eV  dr2=2.09e2  M=-0.000 μB ∫|m|=5.299 μB
SCF iter  12: F=-171363.935873 eV  dr2=9.86e-4  M=0.000 μB ∫|m|=0.135 μB
SCF iter  23: F=-171363.935749 eV  dr2=1.07e-10  M=0.000 μB ∫|m|=0.000 μB
SCF converged after 23 iterations
Magnetization: 0.0000 μB (276.0000 up, 276.0000 down)
Absolute magnetization: 0.0003 μB (∫|ρ↑−ρ↓|, with the PAW one-centre terms)
E sigma→0 (E₀):  -171363.935749 eV

Our DFT code, spin-polarised r²SCAN, polymorph S17, seeded moments: opposed 2 (some lines and columns)
Crystal: 54 atoms, lattice volume = 1673.475 Å³
Starting moments: Σ|m| = 54 μB on 54 of 54 sites
SCF iter   1: F=-170693.384415 eV  dr2=8.41e2  M=-0.219 μB ∫|m|=12.757 μB
SCF iter   2: F=-171230.343614 eV  dr2=2.14e2  M=0.000 μB ∫|m|=4.736 μB
SCF iter  12: F=-171363.935748 eV  dr2=1.40e-3  M=0.000 μB ∫|m|=0.138 μB
SCF iter  23: F=-171363.935749 eV  dr2=2.15e-10  M=0.000 μB ∫|m|=0.000 μB
SCF converged after 23 iterations
Magnetization: 0.0000 μB (276.0000 up, 276.0000 down)
Absolute magnetization: 0.0004 μB (∫|ρ↑−ρ↓|, with the PAW one-centre terms)
E sigma→0 (E₀):  -171363.935749 eV

Our DFT code, spin-polarised r²SCAN, polymorph S5, seeded moments: parallel (some lines and columns)
Crystal: 36 atoms, lattice volume = 1122.343 Å³
Starting moments: Σ|m| = 36 μB on 36 of 36 sites
SCF iter   1: F=-113764.634305 eV  dr2=5.95e2  M=10.812 μB ∫|m|=10.870 μB
SCF iter   2: F=-114209.386325 eV  dr2=6.06e1  M=0.000 μB ∫|m|=2.026 μB
SCF iter  10: F=-114242.646768 eV  dr2=9.30e-4  M=0.000 μB ∫|m|=0.048 μB
SCF iter  19: F=-114242.647306 eV  dr2=2.65e-10  M=0.000 μB ∫|m|=0.000 μB
SCF converged after 19 iterations
Magnetization: 0.0000 μB (184.0000 up, 184.0000 down)
Absolute magnetization: 0.0002 μB (∫|ρ↑−ρ↓|, with the PAW one-centre terms)
E sigma→0 (E₀):  -114242.647306 eV

Our DFT code, spin-polarised r²SCAN, polymorph S5, seeded moments: opposed 1 (some lines and columns)
Crystal: 36 atoms, lattice volume = 1122.343 Å³
Starting moments: Σ|m| = 36 μB on 36 of 36 sites
SCF iter   1: F=-113768.282941 eV  dr2=5.92e2  M=-1.454 μB ∫|m|=9.533 μB
SCF iter   2: F=-114153.468587 eV  dr2=1.43e2  M=0.000 μB ∫|m|=3.834 μB
SCF iter  12: F=-114242.646806 eV  dr2=4.53e-4  M=0.000 μB ∫|m|=0.081 μB
SCF iter  23: F=-114242.647306 eV  dr2=6.58e-11  M=0.000 μB ∫|m|=0.000 μB
SCF converged after 23 iterations
Magnetization: 0.0000 μB (184.0000 up, 184.0000 down)
Absolute magnetization: 0.0002 μB (∫|ρ↑−ρ↓|, with the PAW one-centre terms)
E sigma→0 (E₀):  -114242.647306 eV

Our DFT code, spin-polarised r²SCAN, polymorph S5, seeded moments: opposed 2 (some lines and columns)
Crystal: 36 atoms, lattice volume = 1122.343 Å³
Starting moments: Σ|m| = 36 μB on 36 of 36 sites
SCF iter   1: F=-113755.710639 eV  dr2=6.05e2  M=2.190 μB ∫|m|=9.851 μB
SCF iter   2: F=-114159.931564 eV  dr2=1.35e2  M=0.000 μB ∫|m|=3.297 μB
SCF iter  12: F=-114242.647064 eV  dr2=4.29e-4  M=0.000 μB ∫|m|=0.080 μB
SCF iter  23: F=-114242.647306 eV  dr2=8.80e-11  M=0.000 μB ∫|m|=0.000 μB
SCF converged after 23 iterations
Magnetization: 0.0000 μB (184.0000 up, 184.0000 down)
Absolute magnetization: 0.0002 μB (∫|ρ↑−ρ↓|, with the PAW one-centre terms)
E sigma→0 (E₀):  -114242.647306 eV

Our DFT code, spin-polarised r²SCAN, polymorph S6, seeded moments: parallel (some lines and columns)
Crystal: 54 atoms, lattice volume = 1685.476 Å³
Starting moments: Σ|m| = 54 μB on 54 of 54 sites
SCF iter   1: F=-170578.929612 eV  dr2=9.67e2  M=15.911 μB ∫|m|=15.981 μB
SCF iter   2: F=-171236.661860 eV  dr2=2.08e2  M=0.000 μB ∫|m|=3.616 μB
SCF iter  11: F=-171364.037981 eV  dr2=3.81e-3  M=0.000 μB ∫|m|=0.061 μB
SCF iter  20: F=-171364.036283 eV  dr2=2.07e-9  M=0.000 μB ∫|m|=0.000 μB
SCF converged after 20 iterations
Magnetization: 0.0000 μB (276.0000 up, 276.0000 down)
Absolute magnetization: 0.0002 μB (∫|ρ↑−ρ↓|, with the PAW one-centre terms)
E sigma→0 (E₀):  -171364.036283 eV

Our DFT code, spin-polarised r²SCAN, polymorph S6, seeded moments: opposed 1 (some lines and columns)
Crystal: 54 atoms, lattice volume = 1685.476 Å³
Starting moments: Σ|m| = 54 μB on 54 of 54 sites
SCF iter   1: F=-170593.737188 eV  dr2=9.52e2  M=0.215 μB ∫|m|=14.365 μB
SCF iter   2: F=-171232.971200 eV  dr2=2.11e2  M=0.000 μB ∫|m|=5.409 μB
SCF iter  12: F=-171364.038199 eV  dr2=1.25e-3  M=0.000 μB ∫|m|=0.115 μB
SCF iter  22: F=-171364.036283 eV  dr2=3.15e-10  M=0.000 μB ∫|m|=0.001 μB
SCF converged after 22 iterations
Magnetization: 0.0000 μB (276.0000 up, 276.0000 down)
Absolute magnetization: 0.0006 μB (∫|ρ↑−ρ↓|, with the PAW one-centre terms)
E sigma→0 (E₀):  -171364.036283 eV

Our DFT code, spin-polarised r²SCAN, polymorph S6, seeded moments: opposed 2 (some lines and columns)
Crystal: 54 atoms, lattice volume = 1685.476 Å³
Starting moments: Σ|m| = 54 μB on 54 of 54 sites
SCF iter   1: F=-170586.347462 eV  dr2=9.60e2  M=-0.035 μB ∫|m|=14.246 μB
SCF iter   2: F=-171240.443857 eV  dr2=2.01e2  M=0.000 μB ∫|m|=4.965 μB
SCF iter  12: F=-171364.038213 eV  dr2=1.24e-3  M=0.000 μB ∫|m|=0.122 μB
SCF iter  23: F=-171364.036283 eV  dr2=1.30e-10  M=0.000 μB ∫|m|=0.000 μB
SCF converged after 23 iterations
Magnetization: 0.0000 μB (276.0000 up, 276.0000 down)
Absolute magnetization: 0.0002 μB (∫|ρ↑−ρ↓|, with the PAW one-centre terms)
E sigma→0 (E₀):  -171364.036283 eV

Our DFT code, spin-polarised r²SCAN, polymorph S7, seeded moments: parallel (some lines and columns)
Crystal: 36 atoms, lattice volume = 1128.934 Å³
Starting moments: Σ|m| = 36 μB on 36 of 36 sites
SCF iter   1: F=-113754.869063 eV  dr2=6.06e2  M=11.039 μB ∫|m|=11.089 μB
SCF iter   2: F=-114158.433061 eV  dr2=1.37e2  M=0.000 μB ∫|m|=2.395 μB
SCF iter  11: F=-114242.162979 eV  dr2=1.69e-3  M=0.000 μB ∫|m|=0.049 μB
SCF iter  20: F=-114242.162986 eV  dr2=1.24e-9  M=0.000 μB ∫|m|=0.000 μB
SCF converged after 20 iterations
Magnetization: 0.0000 μB (184.0000 up, 184.0000 down)
Absolute magnetization: 0.0001 μB (∫|ρ↑−ρ↓|, with the PAW one-centre terms)
E sigma→0 (E₀):  -114242.162986 eV

Our DFT code, spin-polarised r²SCAN, polymorph S7, seeded moments: opposed 1 (some lines and columns)
Crystal: 36 atoms, lattice volume = 1128.934 Å³
Starting moments: Σ|m| = 36 μB on 36 of 36 sites
SCF iter   1: F=-113775.890601 eV  dr2=5.83e2  M=0.290 μB ∫|m|=9.313 μB
SCF iter   2: F=-114152.524843 eV  dr2=1.44e2  M=0.000 μB ∫|m|=3.602 μB
SCF iter  12: F=-114242.163167 eV  dr2=4.51e-4  M=0.000 μB ∫|m|=0.087 μB
SCF iter  23: F=-114242.162986 eV  dr2=1.20e-10  M=0.000 μB ∫|m|=0.000 μB
SCF converged after 23 iterations
Magnetization: 0.0000 μB (184.0000 up, 184.0000 down)
Absolute magnetization: 0.0003 μB (∫|ρ↑−ρ↓|, with the PAW one-centre terms)
E sigma→0 (E₀):  -114242.162986 eV

Our DFT code, spin-polarised r²SCAN, polymorph S7, seeded moments: opposed 2 (some lines and columns)
Crystal: 36 atoms, lattice volume = 1128.934 Å³
Starting moments: Σ|m| = 36 μB on 36 of 36 sites
SCF iter   1: F=-113764.546445 eV  dr2=5.96e2  M=0.381 μB ∫|m|=9.553 μB
SCF iter   2: F=-114153.421806 eV  dr2=1.43e2  M=0.000 μB ∫|m|=3.533 μB
SCF iter  12: F=-114242.163186 eV  dr2=4.54e-4  M=0.000 μB ∫|m|=0.079 μB
SCF iter  22: F=-114242.162986 eV  dr2=1.32e-10  M=0.000 μB ∫|m|=0.000 μB
SCF converged after 22 iterations
Magnetization: 0.0000 μB (184.0000 up, 184.0000 down)
Absolute magnetization: 0.0004 μB (∫|ρ↑−ρ↓|, with the PAW one-centre terms)
E sigma→0 (E₀):  -114242.162986 eV

Our DFT code, spin-polarised r²SCAN, polymorph S9, seeded moments: parallel (some lines and columns)
Crystal: 54 atoms, lattice volume = 1676.611 Å³
Starting moments: Σ|m| = 54 μB on 54 of 54 sites
SCF iter   1: F=-170768.899632 eV  dr2=7.58e2  M=13.900 μB ∫|m|=14.013 μB
SCF iter   2: F=-171233.284653 eV  dr2=2.11e2  M=0.001 μB ∫|m|=3.451 μB
SCF iter  11: F=-171364.008594 eV  dr2=1.26e-3  M=0.000 μB ∫|m|=0.049 μB
SCF iter  20: F=-171364.008312 eV  dr2=6.01e-10  M=0.000 μB ∫|m|=0.000 μB
SCF converged after 20 iterations
Magnetization: 0.0000 μB (276.0000 up, 276.0000 down)
Absolute magnetization: 0.0002 μB (∫|ρ↑−ρ↓|, with the PAW one-centre terms)
E sigma→0 (E₀):  -171364.008312 eV

Our DFT code, spin-polarised r²SCAN, polymorph S9, seeded moments: opposed 1 (some lines and columns)
Crystal: 54 atoms, lattice volume = 1676.611 Å³
Starting moments: Σ|m| = 54 μB on 54 of 54 sites
SCF iter   1: F=-170765.413101 eV  dr2=7.62e2  M=-3.071 μB ∫|m|=12.678 μB
SCF iter   2: F=-171234.414621 eV  dr2=2.08e2  M=-0.000 μB ∫|m|=5.264 μB
SCF iter  12: F=-171364.008419 eV  dr2=1.22e-3  M=0.000 μB ∫|m|=0.132 μB
SCF iter  23: F=-171364.008312 eV  dr2=8.50e-11  M=0.000 μB ∫|m|=0.000 μB
SCF converged after 23 iterations
Magnetization: 0.0000 μB (276.0000 up, 276.0000 down)
Absolute magnetization: 0.0002 μB (∫|ρ↑−ρ↓|, with the PAW one-centre terms)
E sigma→0 (E₀):  -171364.008312 eV

Our DFT code, spin-polarised r²SCAN, polymorph S9, seeded moments: opposed 2 (some lines and columns)
Crystal: 54 atoms, lattice volume = 1676.611 Å³
Starting moments: Σ|m| = 54 μB on 54 of 54 sites
SCF iter   1: F=-170768.537943 eV  dr2=7.59e2  M=0.444 μB ∫|m|=13.244 μB
SCF iter   2: F=-171232.765309 eV  dr2=2.11e2  M=0.000 μB ∫|m|=4.978 μB
SCF iter  12: F=-171364.008361 eV  dr2=1.01e-3  M=0.000 μB ∫|m|=0.146 μB
SCF iter  23: F=-171364.008312 eV  dr2=8.16e-11  M=0.000 μB ∫|m|=0.000 μB
SCF converged after 23 iterations
Magnetization: 0.0000 μB (276.0000 up, 276.0000 down)
Absolute magnetization: 0.0002 μB (∫|ρ↑−ρ↓|, with the PAW one-centre terms)
E sigma→0 (E₀):  -171364.008312 eV
